# A shear to the peak of the stress for F1-2: Ca2Mn2Al6Fe5HgO20

Its self-consistent runs, the preliminary ones and those for corrections included. Energies and band edges depend on the program, functional, cutoff and k-points
| Program | Functional | Cutoff (eV) | Cell | Å³/atom | k-points | Energy (eV) | Pressure (GPa) | Largest force (eV/Å) |
| --- | --- | --- | --- | --- | --- | --- | --- | --- |
| Our DFT code | r2scan+rvv10 (spin) | 500 | Ca2Hg1Mn2Fe5Al6O20 | 11.485 | 14 | −62340.42287 | −0.999 | 0.8623 |
| Our DFT code | r2scan+rvv10 (spin) | 500 | Ca2Hg1Mn2Fe5Al6O20 | 11.383 | 26 | −62340.53871 | 0.000 | 0.0041 |
| Our DFT code | r2scan+rvv10 (spin) | 500 | Ca2Hg1Mn2Fe5Al6O20 | 11.383 | 68 | −62340.53881 | 0.000 | 0.0041 |
| Our DFT code | r2scan+rvv10 (spin) | 500 | Ca2Hg1Mn2Fe5Al6O20 | 11.383 | 58 | −62340.53878 | 0.000 | 0.0041 |
| Our DFT code | r2scan+rvv10 (spin) | 500 | Ca2Hg1Mn2Fe5Al6O20 | 11.383 | 50 | −62340.53061 | −0.016 | 0.0027 |
| Our DFT code | r2scan+rvv10 (spin) | 500 | Ca2Hg1Mn2Fe5Al6O20 | 11.497 | 50 | −62340.49896 | −1.401 | 0.0011 |
| Our DFT code | r2scan+rvv10 (spin) | 500 | Ca2Hg1Mn2Fe5Al6O20 | 11.497 | 50 | −62340.49959 | −1.422 | 0.0015 |
| Our DFT code | r2scan+rvv10 (spin) | 500 | Ca2Hg1Mn2Fe5Al6O20 | 11.497 | 50 | −62340.49872 | −1.384 | 0.0014 |
| Our DFT code | r2scan+rvv10 (spin) | 500 | Ca2Hg1Mn2Fe5Al6O20 | 11.383 | 50 | −62340.52433 | −0.034 | 0.0011 |
| Our DFT code | r2scan+rvv10 (spin) | 500 | Ca2Hg1Mn2Fe5Al6O20 | 11.383 | 50 | −62340.52771 | −0.032 | 0.0016 |
| Our DFT code | r2scan+rvv10 (spin) | 500 | Ca2Hg1Mn2Fe5Al6O20 | 11.381 | 50 | −62340.53095 | 0.001 | 0.0022 |
| Our DFT code | r2scan+rvv10 (spin) | 500 | Ca2Hg1Mn2Fe5Al6O20 | 11.376 | 50 | −62340.41258 | 0.017 | 0.0008 |
| Our DFT code | r2scan+rvv10 (spin) | 500 | Ca2Hg1Mn2Fe5Al6O20 | 11.377 | 50 | −62340.41260 | −0.002 | 0.0004 |
| Our DFT code | r2scan+rvv10 (spin) | 500 | Ca2Hg1Mn2Fe5Al6O20 | 11.372 | 50 | −62340.03664 | −0.011 | 0.0018 |
| Our DFT code | r2scan+rvv10 (spin) | 500 | Ca2Hg1Mn2Fe5Al6O20 | 11.371 | 50 | −62340.03650 | 0.007 | 0.0013 |
| Our DFT code | r2scan+rvv10 (spin) | 500 | Ca2Hg1Mn2Fe5Al6O20 | 11.364 | 50 | −62339.43446 | −0.137 | 0.0028 |
| Our DFT code | r2scan+rvv10 (spin) | 500 | Ca2Hg1Mn2Fe5Al6O20 | 11.353 | 50 | −62339.43432 | 0.001 | 0.0075 |
| Our DFT code | r2scan+rvv10 (spin) | 500 | Ca2Hg1Mn2Fe5Al6O20 | 11.335 | 50 | −62338.63440 | −0.354 | 0.0099 |
| Our DFT code | r2scan+rvv10 (spin) | 500 | Ca2Hg1Mn2Fe5Al6O20 | 11.306 | 50 | −62338.63503 | −0.015 | 0.0133 |
| Our DFT code | r2scan+rvv10 (spin) | 500 | Ca2Hg1Mn2Fe5Al6O20 | 11.260 | 50 | −62338.53913 | −0.276 | 0.0113 |
| Our DFT code | r2scan+rvv10 (spin) | 500 | Ca2Hg1Mn2Fe5Al6O20 | 11.227 | 50 | −62338.61762 | 0.033 | 0.0104 |
| Our DFT code | r2scan+rvv10 (spin) | 500 | Ca2Hg1Mn2Fe5Al6O20 | 11.229 | 50 | −62338.62519 | −0.057 | 0.0057 |
| Our DFT code | r2scan+rvv10 (spin) | 500 | Ca2Hg1Mn2Fe5Al6O20 | 11.224 | 50 | −62338.62502 | 0.007 | 0.0088 |
| Our DFT code | r2scan+rvv10 (spin) | 500 | Ca2Hg1Mn2Fe5Al6O20 | 11.330 | 50 | −62339.05706 | 0.046 | 0.0033 |
| Our DFT code | r2scan+rvv10 (spin) | 500 | Ca2Hg1Mn2Fe5Al6O20 | 11.333 | 50 | −62339.05740 | −0.010 | 0.0084 |
| Our DFT code | r2scan+rvv10 (spin) | 500 | Ca2Hg1Mn2Fe5Al6O20 | 11.283 | 50 | −62338.17172 | −0.180 | 0.0092 |
| Our DFT code | r2scan+rvv10 (spin) | 500 | Ca2Hg1Mn2Fe5Al6O20 | 11.269 | 50 | −62338.17144 | −0.015 | 0.0083 |
| Our DFT code | r2scan+rvv10 (spin) | 500 | Ca2Hg1Mn2Fe5Al6O20 | 11.288 | 50 | −62338.40804 | −0.011 | 0.0104 |
| Our DFT code | r2scan+rvv10 (spin) | 500 | Ca2Hg1Mn2Fe5Al6O20 | 11.251 | 50 | −62338.71449 | −0.051 | 0.0086 |
| Our DFT code | r2scan+rvv10 (spin) | 500 | Ca2Hg1Mn2Fe5Al6O20 | 11.208 | 50 | −62338.78162 | 0.395 | 0.0121 |
| Our DFT code | r2scan+rvv10 (spin) | 500 | Ca2Hg1Mn2Fe5Al6O20 | 11.242 | 50 | −62338.78730 | −0.029 | 0.0093 |
